# A pull to the peak of the stress for F1-1: Al5Bi2Cl21

Its self-consistent runs, the preliminary ones and those for corrections included. Energies and band edges depend on the cutoff and k-points, and different programs and functionals share no zero. A gap that is reported also takes in k-points off these meshes
| Program | Functional | Cutoff (eV) | Cell | Å³/atom | k-points | Energy (eV) | Band edges on its mesh (eV) | Pressure (GPa) | Largest force (eV/Å) |
| --- | --- | --- | --- | --- | --- | --- | --- | --- | --- |
| Our DFT code | r2scan+rvv10 | 500 | Bi4Al10Cl42 | 24.735 | 6 | −100600.69558 | 2.0519 6.1182 | 0.000 | 0.0029 |
| Our DFT code | r2scan+rvv10 | 500 | Bi4Al10Cl42 | 24.735 | 18 | −100600.69562 | 2.0452 6.0983 | 0.000 | 0.0029 |
| Our DFT code | r2scan+rvv10 | 500 | Bi4Al10Cl42 | 24.843 | 7 | −100600.67751 | 1.9837 6.0302 | −0.167 | 0.0018 |
| Our DFT code | r2scan+rvv10 | 500 | Bi4Al10Cl42 | 25.092 | 7 | −100600.66774 | 1.8745 5.9228 | −0.317 | 0.0009 |
| Our DFT code | r2scan+rvv10 | 500 | Bi4Al10Cl42 | 25.092 | 7 | −100600.65901 | 1.8652 5.9004 | −0.377 | 0.0017 |
| Our DFT code | r2scan+rvv10 | 500 | Bi4Al10Cl42 | 24.842 | 7 | −100600.67222 | 2.0008 6.0667 | −0.049 | 0.0017 |
| Our DFT code | r2scan+rvv10 | 500 | Bi4Al10Cl42 | 24.842 | 7 | −100600.66940 | 1.9874 6.0249 | −0.165 | 0.0018 |
| Our DFT code | r2scan+rvv10 | 500 | Bi4Al10Cl42 | 24.842 | 7 | −100600.67166 | 1.9822 6.0339 | −0.172 | 0.0013 |
| Our DFT code | r2scan+rvv10 | 500 | Bi4Al10Cl42 | 24.844 | 7 | −100600.67861 | 1.9880 6.0411 | −0.132 | 0.0011 |
| Our DFT code | r2scan+rvv10 | 500 | Bi4Al10Cl42 | 25.156 | 7 | −100600.42779 | 1.8393 5.7844 | −0.501 | 0.0015 |
| Our DFT code | r2scan+rvv10 | 500 | Bi4Al10Cl42 | 25.192 | 7 | −100600.42823 | 1.8246 5.7729 | −0.522 | 0.0012 |
| Our DFT code | r2scan+rvv10 | 500 | Bi4Al10Cl42 | 25.621 | 7 | −100599.65435 | 1.6485 5.2995 | −0.983 | 0.0022 |
| Our DFT code | r2scan+rvv10 | 500 | Bi4Al10Cl42 | 25.678 | 7 | −100599.65597 | 1.6257 5.2828 | −1.011 | 0.0011 |
| Our DFT code | r2scan+rvv10 | 500 | Bi4Al10Cl42 | 26.128 | 7 | −100598.43927 | 1.4349 4.8243 | −1.420 | 0.0090 |
| Our DFT code | r2scan+rvv10 | 500 | Bi4Al10Cl42 | 26.181 | 7 | −100598.44518 | 1.4079 4.8073 | −1.439 | 0.0046 |
| Our DFT code | r2scan+rvv10 | 500 | Bi4Al10Cl42 | 26.645 | 7 | −100597.79013 | 1.6663 4.7136 | −0.295 | 0.0082 |
| Our DFT code | r2scan+rvv10 | 500 | Bi4Al10Cl42 | 27.387 | 7 | −100597.99082 | 1.3597 4.5296 | −0.514 | 0.0075 |
| Our DFT code | r2scan+rvv10 | 500 | Bi4Al10Cl42 | 27.743 | 7 | −100598.07708 | 1.2402 4.4210 | −0.603 | 0.0055 |
| Our DFT code | r2scan+rvv10 | 500 | Bi4Al10Cl42 | 27.760 | 7 | −100598.12403 | 1.2310 4.4324 | −0.567 | 0.0073 |
| Our DFT code | r2scan+rvv10 | 500 | Bi4Al10Cl42 | 27.586 | 7 | −100598.15162 | 1.2819 4.5020 | −0.489 | 0.0043 |
| Our DFT code | r2scan+rvv10 | 500 | Bi4Al10Cl42 | 27.538 | 7 | −100598.15179 | 1.2911 4.5108 | −0.483 | 0.0095 |
| Our DFT code | r2scan+rvv10 | 500 | Bi4Al10Cl42 | 27.464 | 7 | −100598.15286 | 1.3089 4.5372 | −0.467 | 0.0065 |
| Our DFT code | r2scan+rvv10 | 500 | Bi4Al10Cl42 | 25.934 | 7 | −100599.09941 | 1.5196 5.0380 | −1.239 | 0.0100 |
| Our DFT code | r2scan+rvv10 | 500 | Bi4Al10Cl42 | 26.417 | 7 | −100598.25939 | 1.5967 4.8672 | −0.849 | 0.0066 |
| Our DFT code | r2scan+rvv10 | 500 | Bi4Al10Cl42 | 26.677 | 7 | −100598.38452 | 1.4788 4.8414 | −0.889 | 0.0061 |
| Our DFT code | r2scan+rvv10 | 500 | Bi4Al10Cl42 | 26.674 | 7 | −100598.39997 | 1.4721 4.8669 | −0.854 | 0.0020 |
| Our DFT code | r2scan+rvv10 | 500 | Bi4Al10Cl42 | 26.059 | 7 | −100598.78360 | 1.4628 4.9207 | −1.343 | 0.0069 |
| Our DFT code | r2scan+rvv10 | 500 | Bi4Al10Cl42 | 26.300 | 7 | −100598.08637 | 1.3627 4.6946 | −1.519 | 0.0039 |
| Our DFT code | r2scan+rvv10 | 500 | Bi4Al10Cl42 | 26.310 | 7 | −100598.08779 | 1.3563 4.6887 | −1.511 | 0.0086 |
